# Self-consistent phonons for K2LuBr5: KLuBr4

Its self-consistent runs, the preliminary ones and those for corrections included. Energies and band edges depend on the cutoff and k-points, and different programs and functionals share no zero. A gap that is reported also takes in k-points off these meshes
| Program | Functional | Cutoff (eV) | Cell | Å³/atom | k-points | Energy (eV) | Band edges on its mesh (eV) | Pressure (GPa) | Largest force (eV/Å) |
| --- | --- | --- | --- | --- | --- | --- | --- | --- | --- |
| Our DFT code | r2scan+rvv10 | 500 | K8Lu4Br20 | 29.857 | 6 | −127192.74722 | 3.3641 8.1311 | −0.155 | 0.0364 |
| Our DFT code | r2scan+rvv10 | 500 | K8Lu4Br20 | 29.750 | 6 | −127192.74989 | 3.4012 8.1783 | 0.005 | 0.0053 |
| Our DFT code | r2scan+rvv10 | 500 | K8Lu4Br20 | 29.750 | 16 | −127192.75014 | 3.4156 8.1783 | 0.005 | 0.0054 |
| Our DFT code | r2scan+rvv10 | 500 | K8Lu4Br20 | 29.750 | 2 | −127192.75285 | 3.3814 8.2683 | 0.004 | 0.0062 |
| Our DFT code | r2scan+rvv10 | 500 | K8Lu4Br20 | 31.368 | 2 | −127189.59029 | 3.3789 7.4654 | −0.157 | 1.9084 |
| Our DFT code | r2scan+rvv10 | 500 | K8Lu4Br20 | 31.368 | 2 | −127190.11646 | 3.2422 7.6104 | −0.138 | 1.5575 |
| Our DFT code | r2scan+rvv10 | 500 | K8Lu4Br20 | 31.368 | 2 | −127190.30374 | 3.2522 7.6481 | −0.222 | 3.5442 |
| Our DFT code | r2scan+rvv10 | 500 | K8Lu4Br20 | 31.368 | 2 | −127189.92103 | 3.2183 7.7025 | 0.415 | 2.0083 |
| Our DFT code | r2scan+rvv10 | 500 | K8Lu4Br20 | 31.368 | 2 | −127190.31151 | 3.2637 7.4437 | −0.763 | 1.3099 |
| Our DFT code | r2scan+rvv10 | 500 | K8Lu4Br20 | 31.368 | 2 | −127190.34307 | 3.3722 7.5015 | −0.473 | 2.2637 |
| Our DFT code | r2scan+rvv10 | 500 | K8Lu4Br20 | 31.368 | 2 | −127189.75229 | 3.2906 7.4564 | 0.082 | 2.1534 |
| Our DFT code | r2scan+rvv10 | 500 | K8Lu4Br20 | 31.368 | 2 | −127189.79995 | 3.0665 7.4754 | 0.390 | 2.2673 |
| Our DFT code | r2scan+rvv10 | 500 | K8Lu4Br20 | 31.368 | 2 | −127189.83772 | 3.2768 7.5869 | 0.152 | 3.0701 |
| Our DFT code | r2scan+rvv10 | 500 | K8Lu4Br20 | 31.368 | 2 | −127189.61444 | 3.3790 7.5794 | −0.227 | 2.2870 |
| Our DFT code | r2scan+rvv10 | 500 | K8Lu4Br20 | 31.368 | 2 | −127189.90845 | 3.7404 7.6349 | −0.045 | 2.3524 |
| Our DFT code | r2scan+rvv10 | 500 | K8Lu4Br20 | 31.368 | 2 | −127190.23313 | 3.1719 7.6152 | −0.055 | 1.5656 |
| Our DFT code | r2scan+rvv10 | 500 | K8Lu4Br20 | 31.368 | 2 | −127190.50088 | 3.3294 7.6493 | 0.124 | 1.2199 |
| Our DFT code | r2scan+rvv10 | 500 | K8Lu4Br20 | 31.368 | 2 | −127190.24246 | 3.3543 7.5753 | −0.338 | 2.3518 |
